# Excerpts of the DFT runs: CaCu5P4O16

Calculated with VASP (r²SCAN+rVV10).

The nominal charges in CaCu5P4O16 are Ca +2, Cu +2, P +5 and O -2.

VASP, the last line of OSZICAR for every state that had DFT:
polymorph F2, state F2-1, 52 atoms: 1 F= -.48550572E+03 E0= -.48550572E+03  d E =-.956464E-40  mag=    10.0000
    E0 / atoms = -485.50572 / 52 = -9.33665 eV
polymorph F2, state F2-2, 52 atoms: 1 F= -.48548362E+03 E0= -.48548362E+03  d E =-.511365E-30  mag=     7.9987
    E0 / atoms = -485.48362 / 52 = -9.33622 eV
polymorph F3, state F3-1, 52 atoms: 1 F= -.48546179E+03 E0= -.48546179E+03  d E =-.856212E-23  mag=    10.0027
    E0 / atoms = -485.46179 / 52 = -9.33580 eV
polymorph F2, state F2-5, 52 atoms: 1 F= -.48537947E+03 E0= -.48537947E+03  d E =-.122725E-13  mag=     9.9994
    E0 / atoms = -485.37947 / 52 = -9.33422 eV
polymorph F3, state F3-3, 52 atoms: 1 F= -.48537739E+03 E0= -.48537739E+03  d E =-.243550E-12  mag=    10.0000
    E0 / atoms = -485.37739 / 52 = -9.33418 eV
polymorph F1, state F1-1, 26 atoms: 1 F= -.24263690E+03 E0= -.24263690E+03  d E =-.297796E-27  mag=     5.0000
    E0 / atoms = -242.63690 / 26 = -9.33219 eV
polymorph F3, state F3-6, 52 atoms: 1 F= -.48515894E+03 E0= -.48515894E+03  d E =-.122301E-33  mag=     6.0054
    E0 / atoms = -485.15894 / 52 = -9.32998 eV
polymorph S29, state S29, 52 atoms: 1 F= -.48514244E+03 E0= -.48514244E+03  d E =-.324465E-17  mag=    10.0000
    E0 / atoms = -485.14244 / 52 = -9.32966 eV
polymorph S35, state S35, 52 atoms: 1 F= -.48513549E+03 E0= -.48513549E+03  d E =-.725159E-42  mag=    10.0020
    E0 / atoms = -485.13549 / 52 = -9.32953 eV
polymorph S44, state S44, 52 atoms: 1 F= -.48507103E+03 E0= -.48507103E+03  d E =-.799111E-26  mag=    10.0043
    E0 / atoms = -485.07103 / 52 = -9.32829 eV
polymorph F2, state F2-8, 52 atoms: 1 F= -.48492893E+03 E0= -.48492893E+03  d E =-.147564E-18  mag=     7.9960
    E0 / atoms = -484.92893 / 52 = -9.32556 eV
polymorph S42, state S42, 52 atoms: 1 F= -.48491027E+03 E0= -.48491027E+03  d E =-.117009E-21  mag=    10.0010
    E0 / atoms = -484.91027 / 52 = -9.32520 eV
polymorph S47, state S47, 26 atoms: 1 F= -.24245406E+03 E0= -.24245406E+03  d E =-.155843E-31  mag=     4.9998
    E0 / atoms = -242.45406 / 26 = -9.32516 eV
polymorph F1, state F1-SQS, 52 atoms: 1 F= -.48470449E+03 E0= -.48470449E+03  d E =-.654412E-28  mag=     7.9939
    E0 / atoms = -484.70449 / 52 = -9.32124 eV
polymorph S685, state S685, 26 atoms: 1 F= -.24197372E+03 E0= -.24197372E+03  d E =-.889128E-39  mag=     5.0000
    E0 / atoms = -241.97372 / 26 = -9.30668 eV
polymorph S449, state S449, 26 atoms: 1 F= -.24189256E+03 E0= -.24189256E+03  d E =-.441847E-13  mag=     5.0000
    E0 / atoms = -241.89256 / 26 = -9.30356 eV
The same for the competing phases that are in no reaction up to 1200 K:
Cu2P2O7, 22 atoms: 1 F= -.19893166E+03 E0= -.19893166E+03  d E =-.310779E-11  mag=     4.0000
    E0 / atoms = -198.93166 / 22 = -9.04235 eV
Cu2PO4, 28 atoms: 1 F= -.25558743E+03 E0= -.25557359E+03  d E =-.276810E-01  mag=     4.0003
    E0 / atoms = -255.57359 / 28 = -9.12763 eV
O2 (a lone molecule), 2 atoms: 1 F= -.11518314E+02 E0= -.11518314E+02  d E =-.718967E-29  mag=     2.0000
    E0 / atoms = -11.51831 / 2 = -5.75916 eV

VASP's OSZICAR for state F2-1:
       N       E                     dE             d eps       ncg     rms          rms(c)
DAV:   1    -0.485505719669E+03   -0.48551E+03   -0.21368E-05  9944   0.216E-02    0.851E-03
DAV:   2    -0.485505719922E+03   -0.25219E-06   -0.57618E-06 10096   0.155E-02    0.607E-03
DAV:   3    -0.485505720226E+03   -0.30434E-06   -0.25315E-06 10384   0.794E-03    0.565E-03
DAV:   4    -0.485505720265E+03   -0.38690E-07   -0.14925E-06 10032   0.667E-03    0.515E-03
DAV:   5    -0.485505719696E+03    0.56823E-06   -0.10306E-06  9768   0.585E-03
   1 F= -.48550572E+03 E0= -.48550572E+03  d E =-.956464E-40  mag=    10.0000

VASP's OUTCAR for state F2-1, positions and forces, with the atoms in the order O O O O O O O O O O O O O O O O O O O O O O O O O O O O O O O O P P P P P P P P Ca Ca Cu Cu Cu Cu Cu Cu Cu Cu Cu Cu:
 POSITION                                       TOTAL-FORCE (eV/Angst)
 -----------------------------------------------------------------------------------
     -0.31769      2.96804     12.91446         0.000335     -0.000260     -0.001267
      1.98084      2.72127     11.89653        -0.000363     -0.001918      0.002787
      3.55606     -0.92491     13.96259         0.000990     -0.002894     -0.004646
      1.21139      3.48992      8.21621        -0.002741      0.000525     -0.000006
      2.19445      2.05126      5.13519        -0.000304     -0.000249      0.001034
      1.65797      4.60921      6.07027         0.000134     -0.002244      0.003841
     -1.35298      4.04849      9.92050        -0.000043      0.001785      0.003713
      0.23981      0.89082      4.07836        -0.000363      0.002615      0.004807
      0.21845      0.40999     11.98035        -0.000742      0.002448     -0.004053
      3.22961      0.97056      8.13036         0.000300     -0.002184     -0.003237
      2.51905      0.16606     10.95874        -0.000877     -0.000787     -0.000488
      0.66462      1.52915      9.83432         0.002840     -0.001183      0.000430
      1.53140      1.59517     14.03904        -0.004538      0.000069      0.000061
      1.27767     -0.19800      7.08087         0.000743      0.000444      0.000398
      0.34423      3.42264      4.01059         0.003928     -0.000780     -0.000003
     -0.10394      2.29814      6.15392         0.000290      0.001933     -0.002841
      0.96208      1.73261      1.27411         0.000036      0.001542     -0.000996
      3.22278      1.49867      0.23067        -0.001437      0.000128      0.002523
      2.91813      2.85864      2.34424         0.000820     -0.001296     -0.002539
      2.03442     -0.25013     19.93051         0.000424     -0.004150      0.001965
      0.91302      3.28223     16.77478        -0.001389     -0.001416      0.001408
      2.33629      0.86398     17.75204         0.002700      0.000578     -0.003470
     -0.56699      1.07865     22.17755        -0.000252     -0.002329     -0.000550
     -1.04312      2.15723     15.70409        -0.000964      0.000965      0.002015
     -0.46067      4.15032      0.29710        -0.002078     -0.000271      0.001671
      1.74101      2.18395     19.90869         0.000391      0.003826      0.002825
      1.16397      2.39723     23.29692         0.001653      0.000866      0.002574
      1.05949     -1.53921     22.14598         0.000450      0.001651     -0.000910
      2.80025      0.32377      2.37642        -0.005784      0.000909     -0.002136
      0.01018      0.86495     18.78972        -0.002311     -0.001057     -0.002628
      0.99448     -0.35965     15.66399         0.006009      0.000778      0.002574
     -1.34760      3.51523     17.81885         0.001361     -0.000162     -0.003084
      2.77663     -0.26955      7.39207         0.001900      0.000000      0.000443
      1.01997      0.23678     10.64825        -0.002056      0.000147     -0.001054
      0.69662      2.12682      4.82127        -0.003327      0.000082     -0.002157
      1.17978      2.89167     13.22887         0.003232     -0.000148      0.001376
      1.52401      0.90636     19.07819        -0.000225     -0.001237      0.000942
     -0.34988      2.35602     23.00843        -0.001347      0.001754     -0.001160
     -0.59573      3.38172     16.47446        -0.001605      0.000320     -0.001624
      2.47085      1.63339      1.57497         0.002259     -0.000130      0.002425
      1.93208      0.52974     22.14952         0.000431     -0.000089     -0.001120
     -0.75789      2.73258     19.93743        -0.000345     -0.000827      0.000875
      3.27113      0.09949      4.23791        -0.002478      0.002330     -0.001858
     -1.62283      3.44890      6.11343         0.000730      0.000551      0.000567
      1.67541      3.26368     10.07551        -0.003323      0.002697      0.002210
      0.20105      1.75514      7.97482         0.003289     -0.003844     -0.000111
      3.50102      1.57224     11.93492        -0.001689      0.001080      0.000329
      0.52139     -0.13009     13.80415         0.003585     -0.004474     -0.000305
      2.00597      1.36275     15.89807         0.000637      0.008148      0.007976
      3.81547     -0.41624     17.74209        -0.000862      0.004538      0.001628
     -0.02039      0.37815      0.29700         0.000456     -0.001857     -0.002433
     -0.12945      3.65116      2.15039         0.001519     -0.006920     -0.008724
 -----------------------------------------------------------------------------------
    total drift:                                0.010531      0.004290     -0.003105
